# Charges and bonding: Li4Fe2SnBr14, polymorph S72

The nominal charges in Li4Fe2SnBr14 are Li +1, Fe +3, Sn +4 and Br -1.

Charges and bonding of Li4Fe2SnBr14 in polymorph S72
Structure: S72 (P-1), 21 atoms
Spins: parallel, the lowest order found in this cell; U − J: Fe 2.2 eV, as calculated in VASP for this composition, chosen within the range tried to match HSE06's moment
Method: Bader basins of the density in r²SCAN+U with rVV10, by critic2

Bader charges (e) and basin volumes (Å³), as each element's mean (± is the change with lighter settings and to HSE06, and at least 0.01)
Li: +0.91 ± 0.01, nominal charge +1, volume 3.8
Fe: +1.49 ± 0.01, nominal charge +3, volume 10.4
Sn: +1.78 ± 0.01, nominal charge +4, volume 14.6
Br: -0.60 ± 0.01, nominal charge -1, volume 35.8, sites from -0.62 to -0.58
Nominal charges are assumed with the formula, for every polymorph alike, and need not be this structure's oxidation states

Hirshfeld charges (e), as each element's mean
Li +0.08, Fe +0.36, Sn +0.45, Br -0.11

Least density on the line between neighbours (e/Å³), as a mean, with their mean distance and the ELF there
Sn–Br: 0.42 at 2.62 Å, ELF 0.40
Fe–Br: 0.37 at 2.57 Å, ELF 0.36
Li–Br: 0.07 at 2.70 Å, ELF 0.02

Range of the smooth density's electrostatic energy at the nuclei, among each element's sites (eV; not core levels: no exchange, correlation or one-centre terms)
Li 0.14, Fe 0.00, Sn 0.00, Br 0.39

Moments of 0.1 μB or more, in spheres (radii Fe 1.11 Å, Br 1.11 Å; the spin outside is missed, so projected moments can be larger)
Fe +4.03, +4.03; Br +0.13, +0.16, +0.16, +0.13, +0.16, +0.13, +0.13, +0.16

Wall time and hardware
r²SCAN+rVV10+U, self-consistent (for the charges), in VASP at 600 eV, 21 atoms of S72 (P-1), 20 k-points, 105 bands: 480 s on 60 CPU cores (Intel(R) Xeon(R) Processor)
r²SCAN+rVV10+U, ELF of converged orbitals (for the charges), in VASP at 600 eV, 21 atoms of S72 (P-1), 20 k-points, 120 bands: 13 s on 60 CPU cores (Intel(R) Xeon(R) Processor)
r²SCAN+U, self-consistent (for the charges' error bars), in VASP at 500 eV, 21 atoms of S72 (P-1), 4 k-points, 105 bands: 68 s on 60 CPU cores (Intel(R) Xeon(R) Processor)
HSE06, self-consistent from converged r²SCAN+U orbitals (for the charges' error bars), in VASP at 500 eV, 21 atoms of S72 (P-1), 4 k-points, 90 bands: 238 s on 60 CPU cores (Intel(R) Xeon(R) Processor)
Bader basins in critic2, 21 atoms of S72 (P-1), grid 108×120×240: 8.0 s with 16 CPU threads (Intel(R) Xeon(R) Processor)
Hirshfeld charges in critic2, 21 atoms of S72 (P-1), grid 108×120×240: 21.0 s with 16 CPU threads (Intel(R) Xeon(R) Processor)
